# A search for the full decomposition for F1-1: Na2Li3In2Cu3Ag2Sn4S2O12

Its self-consistent runs, the preliminary ones and those for corrections included. Energies and band edges depend on the cutoff and k-points, and different programs and functionals share no zero
| Program | Functional | Cutoff (eV) | Cell | Å³/atom | k-points | Energy (eV) | Pressure (GPa) | Largest force (eV/Å) |
| --- | --- | --- | --- | --- | --- | --- | --- | --- |
| VASP | r2scan+rvv10 (spin) | 500 | In16O24 | 13.093 | 4 | −570.43758 |  | 0.0326 |
| VASP | r2scan+rvv10 | 600 | In16O24 | 13.003 | 3 | −570.41631 | 0.024 | 0.0049 |
| VASP | r2scan+rvv10 | 600 | In16O24 | 13.003 | 8 | −570.43170 | 0.065 | 0.0064 |
| VASP | r2scan+rvv10 (spin) | 500 | Sn2O4 | 12.091 | 15 | −83.33456 |  | 0.0493 |
| VASP | r2scan+rvv10 | 600 | Sn2O4 | 12.034 | 12 | −83.33603 | −0.226 | 0.0032 |
| VASP | r2scan+rvv10 | 600 | Sn2O4 | 12.034 | 42 | −83.34061 | −0.148 | 0.0051 |
| VASP | r2scan+rvv10 (spin) | 500 | Na1In1S2 | 21.059 | 10 | −45.67285 |  | 0.0413 |
| VASP | r2scan+rvv10 | 600 | Na1In1S2 | 20.640 | 8 | −45.62071 | 0.138 | 0.0192 |
| VASP | r2scan+rvv10 | 600 | Na1In1S2 | 20.640 | 35 | −45.68149 | 0.060 | 0.0417 |
| VASP | r2scan+rvv10 (spin) | 500 | Li4Sn2O6 | 9.649 | 15 | −124.83000 |  | 0.0270 |
| VASP | r2scan+rvv10 | 600 | Li4Sn2O6 | 9.570 | 10 | −124.84735 | 0.087 | 0.0088 |
| VASP | r2scan+rvv10 | 600 | Li4Sn2O6 | 9.570 | 60 | −124.85040 | 0.076 | 0.0086 |
| VASP | r2scan+rvv10 (spin) | 500 | Na4S2O8 | 12.435 | 12 | −103.03082 |  | 0.0555 |
| VASP | r2scan+rvv10 | 600 | Na4S2O8 | 12.143 | 7 | −103.09043 | 0.019 | 0.0029 |
| VASP | r2scan+rvv10 | 600 | Na4S2O8 | 12.143 | 28 | −103.09106 | 0.049 | 0.0031 |
| VASP | r2scan+rvv10 (spin) | 500 | Na4In4Sn4O16 | 12.288 | 8 | −346.30389 |  | 0.1001 |
| VASP | r2scan+rvv10 | 600 | Na4In4Sn4O16 | 12.152 | 8 | −346.31914 | 0.001 | 0.0151 |
| VASP | r2scan+rvv10 | 600 | Na4In4Sn4O16 | 12.152 | 20 | −346.32817 | 0.006 | 0.0152 |
| VASP | r2scan+rvv10 (spin) | 500 | In2Ag6 | 18.309 | 12 | −157.32860 |  | 0.1555 |
| VASP | r2scan+rvv10 | 600 | In2Ag6 | 18.009 | 16 | −157.54331 | 0.082 | 0.0115 |
| VASP | r2scan+rvv10 (spin) | 500 | In2Ag6 | 18.009 | 39 | −157.42628 |  | 0.0396 |
| VASP | r2scan+rvv10 | 500 | In2Ag6 | 18.009 | 39 | −157.42628 |  | 0.0383 |
| VASP | r2scan+rvv10 | 600 | In2Ag6 | 18.009 | 63 | −157.52936 | 0.147 | 0.0138 |
| VASP | r2scan+rvv10 (spin) | 500 | Cu4In2 | 14.629 | 8 | −87.20751 |  | 0.0000 |
| VASP | r2scan+rvv10 | 600 | Cu4In2 | 14.437 | 10 | −87.00006 | −0.162 | 0.0000 |
| VASP | r2scan+rvv10 (spin) | 500 | Cu4In2 | 14.437 | 20 | −86.89046 |  | 0.0000 |
| VASP | r2scan+rvv10 | 500 | Cu4In2 | 14.437 | 20 | −86.89046 |  | 0.0000 |
| VASP | r2scan+rvv10 | 600 | Cu4In2 | 14.437 | 29 | −86.88613 | −0.114 | 0.0000 |
| VASP | r2scan+rvv10 (spin) | 500 | Cu2Sn2 | 18.658 | 15 | −69.67350 |  | 0.0000 |
| VASP | r2scan+rvv10 | 600 | Cu2Sn2 | 18.404 | 18 | −69.72582 | −0.102 | 0.0000 |
| VASP | r2scan+rvv10 (spin) | 500 | Cu2Sn2 | 18.404 | 40 | −69.79495 |  | 0.0000 |
| VASP | r2scan+rvv10 | 500 | Cu2Sn2 | 18.404 | 40 | −69.79494 |  | 0.0000 |
| VASP | r2scan+rvv10 | 600 | Cu2Sn2 | 18.404 | 126 | −69.76980 | −0.282 | 0.0000 |
| VASP | r2scan+rvv10 (spin) | 500 | Li2S1 | 15.193 | 10 | −20.48585 |  | 0.0000 |
| VASP | r2scan+rvv10 | 600 | Li2S1 | 15.218 | 8 | −20.48852 | 0.004 | 0.0000 |
| VASP | r2scan+rvv10 | 600 | Li2S1 | 15.218 | 22 | −20.49586 | −0.152 | 0.0000 |
| VASP | r2scan+rvv10 (spin) | 500 | Na4In4Sn8 | 30.072 | 8 | −299.82300 |  | 0.0362 |
| VASP | r2scan+rvv10 | 600 | Na4In4Sn8 | 29.579 | 8 | −299.86822 | −0.072 | 0.0177 |
| VASP | r2scan+rvv10 | 600 | Na4In4Sn8 | 29.579 | 16 | −299.94826 | −0.039 | 0.0173 |
| VASP | r2scan+rvv10 (spin) | 500 | In2Na2Sn2 | 26.632 | 8 | −101.21130 |  | 0.0638 |
| VASP | r2scan+rvv10 | 600 | In2Na2Sn2 | 26.381 | 10 | −101.34082 | −0.021 | 0.0106 |
| VASP | r2scan+rvv10 | 600 | In2Na2Sn2 | 26.381 | 30 | −101.41171 | −0.082 | 0.0173 |
| VASP | r2scan+rvv10 (spin) | 500 | Na2Li2S2 | 17.462 | 12 | −38.81358 |  | 0.0279 |
| VASP | r2scan+rvv10 | 600 | Na2Li2S2 | 17.116 | 9 | −38.83376 | 0.052 | 0.0255 |
| VASP | r2scan+rvv10 | 600 | Na2Li2S2 | 17.116 | 30 | −38.83525 | 0.080 | 0.0245 |
| VASP | r2scan+rvv10 (spin) | 500 | In6Ag20 | 18.264 | 6 | −509.82099 |  | 0.0572 |
| VASP | r2scan+rvv10 | 600 | In6Ag20 | 17.928 | 6 | −510.48087 | −0.004 | 0.0022 |
| VASP | r2scan+rvv10 (spin) | 500 | In6Ag20 | 17.928 | 12 | −509.89142 |  | 0.0455 |
| VASP | r2scan+rvv10 | 500 | In6Ag20 | 17.928 | 12 | −509.89144 |  | 0.0459 |
| VASP | r2scan+rvv10 | 600 | In6Ag20 | 17.928 | 20 | −510.19303 | −0.018 | 0.0582 |
| VASP | r2scan+rvv10 (spin) | 500 | In2Cu1 | 20.873 | 8 | −55.24126 |  | 0.0000 |
| VASP | r2scan+rvv10 | 600 | In2Cu1 | 20.361 | 10 | −55.22971 | −0.025 | 0.0000 |
| VASP | r2scan+rvv10 (spin) | 500 | In2Cu1 | 20.361 | 20 | −55.23500 |  | 0.0000 |
| VASP | r2scan+rvv10 | 500 | In2Cu1 | 20.361 | 20 | −55.23500 |  | 0.0000 |
| VASP | r2scan+rvv10 | 600 | In2Cu1 | 20.361 | 72 | −55.22924 | 0.493 | 0.0000 |
